# Local structure and the atoms' vibrations: Li20Zr2Ti, polymorph F3

Li20Zr2Ti is treated as an alloy, with no charges.

Local structure and the atoms' vibrations of polymorph F3: near contacts, from the learned potential's harmonic phonons
Polymorph F3's values are those of ordering F3-1 (P1, 46 atoms) alone. It stands for 97% of the weight at 300 K, which is its own and that of any other orderings that weren't calculated and are assigned to it. It is periodic, so disorder among the sites isn't included.
| Pair | Contacts in the primitive cell | Mean length (Å) | Static variance (Å²) | Thermal σ² at 20 K (Å²) | At 300 K | Range of lengths (Å) | Range of σ² at 300 K |
| --- | --- | --- | --- | --- | --- | --- | --- |
| Li–Li | 233 | 3.062 | 0.0027 | 0.0206 | 0.0449 | 2.878 to 3.221 | 0.0311 to 0.0614 |
| Li–Zr | 14 | 3.228 | 0.0012 | 0.0108 | 0.0236 | 3.192 to 3.298 | 0.0214 to 0.0256 |
| Ti–Ti | 5 | 3.038 | 0.0031 | 0.0041 | 0.0119 | 2.987 to 3.139 | 0.0109 to 0.0132 |
| Zr–Ti | 14 | 3.017 | 0.0003 | 0.0031 | 0.0092 | 2.977 to 3.040 | 0.0084 to 0.0098 |
| Zr–Zr | 10 | 3.063 | 0.0019 | 0.0025 | 0.0082 | 3.004 to 3.114 | 0.0071 to 0.0089 |

The atoms' vibrations in F3, where β is the reduced partition function ratio for a nominal isotope one unit heavier than the element's mean mass
| Element | Kinetic energy at 300 K (meV) | Mean force constant (N/m) | 1000 ln β per mass unit at 300 K | At 600 K |
| --- | --- | --- | --- | --- |
| Li | 42.76 | 22 | 19.38 | 4.94 |
| Ti | 41.26 | 96 | 1.96 | 0.50 |
| Zr | 40.21 | 105 | 0.60 | 0.15 |

Limits and warnings
The motion is harmonic, so the peaks are symmetric. These values have no error bar of their own.
For these phonons DFT's structure of F3 was relaxed afresh in the learned potential, which changed it by −1.8% in volume and up to 0.78 Å in an atom's place. The phonons are those of the result, which can differ from the search's structure too.
In F3 40% of the rms force at 600 K isn't harmonic, so its values at that temperature and above are rough.

Wall time and hardware
The phonons, the pair distributions and the neutron spectra together, in the learned potential, for F3 (46 atoms in the cell): 92 s on one H100 and 20 CPU cores, both shared with up to five other calculations.
